# Carrier masses: Ca3Cr2Ga2O3F18, polymorph S16

The nominal charges in Ca3Cr2Ga2O3F18 are Ca +2, Cr +6, Ga +3, O -2 and F -1.

Band edges (VASP, r²SCAN+U without spin–orbit coupling; interpolated by BoltzTraP2)
| State | Share that it stands for at 300 K | k-points | Valence top (eV) | Conduction bottom (eV) | Gap (eV) | Fit's miss at held-out points (meV) |
| --- | --- | --- | --- | --- | --- | --- |
| S16 | 1.00 | 148 | 0.816 | 2.269 | 1.452 | 0.1 |

Spins
U − J is 2.2 eV on Cr d, as fixed by matching HSE06's moment in this compound. The moments were started parallel, as in the lowest of the calculated orders, and the cell ended with 6.0 μB. That state is kept at every temperature. That parts the two spins' edges by over 1.2 eV for holes and 1079 meV for electrons. Once heat disorders the moments both spins would count alike, which can double a band's effective density of states and add up to (k/e) ln 2 to the size of its Seebeck coefficient.

Effective masses at 300 K and a net doping of 10¹⁷ per cm³, in mₑ (BoltzTraP2; the conductivity mass is the harmonic mean of three perpendicular axes; k and [u v w], a lattice direction within 8°, refer to the cell that was run, which may be oblique and unlike the conventional one, and directions in round brackets are Cartesian in its frame; ± is the largest change with a tenth of the k-points left out)
| State | Carriers | Edge at k | Valleys there, with spin | Band's width (eV) | Conductivity mass | Lightest | Heaviest | Density-of-states mass |
| --- | --- | --- | --- | --- | --- | --- | --- | --- |
| S16 | holes | (0.5, 0, 0.5) | 1 | 0.01 | over 30 | over 30 along [1 0 0] | over 30 along (0.02, 0.12, 0.99) | flat |
| S16 | electrons | (0, 0.5, 0) | 1 | 0.02 | over 30 | over 30 along (−0.40, 0.74, −0.54) | over 30 along [1 1 1] | flat |

The undoped crystal, with the gap for atoms at rest as these bands have it
| State | T (K) | Gap (eV) | N_c (per cm³) | N_v (per cm³) | Carriers of each kind (per cm³) |
| --- | --- | --- | --- | --- | --- |
| S16 | 300 | 1.45 | 2.6×10²¹ | 3.1×10²¹ | 1.8×10⁹ |
| S16 | 600 | 1.45 | 3.7×10²¹ | 4.0×10²¹ | 3.0×10¹⁵ |
| S16 | 900 | 1.45 | 4.1×10²¹ | 4.3×10²¹ | 3.6×10¹⁷ |

No mobility from the Boltzmann equation
For holes and electrons: Moments that heat has disordered would scatter the carriers and change their bands, which this calculation leaves out.

The open shells' filling is the one in which this run settled, from one start. If another filling lies lower, the gap and the bands' widths could differ.

Wall time and hardware
VASP, r²SCAN+U, the density and the bands at 148 k-points, with their fit; 28 atoms; 6284 s on 16 CPUs (AMD EPYC)
BoltzTraP2, four fits of the bands with their transport sums; 28 atoms; 9 s on 4 CPUs (AMD EPYC)
BoltzTraP2, one fit with the sums for the Hall factor; 28 atoms; 11 s on 16 CPUs (AMD EPYC)
